# Local structure and the atoms' vibrations: SrVPo3, polymorph S27

The nominal charges in SrVPo3 are Sr +2, V +4 and Po -2.

Local structure and the atoms' vibrations of polymorph S27: near contacts, from PET-MAD's harmonic phonons
| Pair | Contacts in the primitive cell | Mean length (Å) | Static variance (Å²) | Thermal σ² at 20 K (Å²) | At 300 K | Range of lengths (Å) | Range of σ² at 300 K |
| --- | --- | --- | --- | --- | --- | --- | --- |
| V–V | 1 | 2.104 | 0.0000 | 0.0019 | 0.0029 | 2.104 to 2.104 | 0.0029 to 0.0029 |
| V–Po | 20 | 2.814 | 0.0064 | 0.0026 | 0.0087 | 2.646 to 2.914 | 0.0039 to 0.0124 |
| Sr–Po | 26 | 3.482 | 0.0047 | 0.0034 | 0.0188 | 3.321 to 3.599 | 0.0107 to 0.0290 |
| Po–Po | 3 | 3.129 | 0.0010 | 0.0021 | 0.0123 | 3.088 to 3.167 | 0.0088 to 0.0181 |

The atoms' vibrations in S27, where β is the reduced partition function ratio for a nominal isotope one unit heavier than the element's mean mass
| Element | Kinetic energy at 300 K (meV) | Mean force constant (N/m) | 1000 ln β per mass unit at 300 K | At 600 K |
| --- | --- | --- | --- | --- |
| V | 41.90 | 129 | 2.32 | 0.59 |
| Sr | 39.37 | 41 | 0.26 | 0.06 |
| Po | 39.21 | 72 | not calculated | not calculated |

Limits and warnings
The motion is harmonic, so the peaks are symmetric. These values have no error bar of their own. In a shaken cell the potential's harmonic forces are 0.93 times r²SCAN+rVV10's (with 3 of the cell's spins up and 1 down, and U = 2.20 eV on V, from the calculation of U), and σ² goes as the inverse square root of that ratio when cold and as its inverse when hot.
The potential has no spins, so magnetic order, its heat capacity and its coupling to the lattice are left out.
In S27 50% of the rms force at 600 K isn't harmonic, so its values at that temperature and above are rough.
For V in S27 42% of the rms force isn't harmonic at 300 K, so that element's motion is rough from there.
No separate long-range electric term is added to the phonons, so the splitting of longitudinal from transverse optical modes is missing at Γ and rough near it.
The list of V–V contacts stops at a gap after 2.104 Å. The next, at 2.502 Å, is still a close one, so the count doesn't give the coordination number.
No neutron scattering length is tabulated for Po in pymatgen, so no G(r) is given for neutrons.

Potential
The potential here is PET-MAD (pet-mad-s v1.6.0), an open one that learned r²SCAN and covers these elements. It has no spin–orbit coupling, and no bar covers that. Po is given a mass of 208.98, and the heat and damage of radioactive decay are left out.

Wall time and hardware
The phonons and the pair distributions, in PET-MAD, for S27 (20 atoms in the cell): 236 s on 60 CPU cores, of which the potential used 32.
